# Excerpts of the magnetic runs: Dy3Au4F13

The nominal charges in Dy3Au4F13 are Dy +3, Au +1 and F -1.

Starting structure, polymorph S2, as r²SCAN+rVV10 relaxed it
atoms  volume (Å³ an atom)
40     13.390

Our DFT code, linear response in r²SCAN+U, polymorph S2, in a first state, with U in = Dy 4.0 eV, cell repeated 2×1×1
Crystal: 80 atoms, lattice volume = 1071.238 Å³
Dy (atom 26 and its equivalents): n₀ = 9.0031, χ₀ = -0.0139 eV⁻¹, χ = -0.0137 eV⁻¹, U = 1.017 eV
Dy (atom 28 and its equivalents): n₀ = 9.0063, χ₀ = -0.0126 eV⁻¹, χ = -0.0124 eV⁻¹, U = 1.238 eV
Dy (atom 30 and its equivalents): n₀ = 9.0202, χ₀ = -0.0168 eV⁻¹, χ = -0.0164 eV⁻¹, U = 1.224 eV

Mean energy of the shell's filled levels (eV), polymorph S2, and the U at which r²SCAN+U meets HSE06: U in + (HSE06 − at U in) / (at U in + 1 − at U in)
element  measured from                      HSE06  at U in  at U in + 1  U (eV)
Dy       the mean of the filled F p levels  0.635  -0.137   -0.685       2.59

Our DFT code, linear response in r²SCAN+U, polymorph S2, in the lowest state of the search below, with U in = Dy 2.59 eV, cell repeated 2×1×1
Crystal: 80 atoms, lattice volume = 1071.238 Å³
The response gave no U.

Mean energy of the shell's filled levels (eV), polymorph S2, and the U at which r²SCAN+U meets HSE06: U in + (HSE06 − at U in) / (at U in + 1 − at U in)
element  measured from                      HSE06  at U in  at U in + 1  U (eV)
Dy       the mean of the filled F p levels  0.446  0.53     -0.026       2.74

U by element, polymorph S2. The U used comes from the state before the last search, as the mean over that element's sites, and the last column is how far it moves when recalculated in that search's lowest state
element  U used (eV)  from              change (eV)
Dy       2.59         matched to HSE06  0.15

Occupation-matrix control in r²SCAN+U, polymorph S2, Dy with 9 electrons: 37 of 37 starts converged (its two orbital bases give 37 distinct high-spin fillings), and the lowest 10 are listed.
  
start                                                           above lowest (eV an ion)  gap (eV)  moments (μB)
↑ x3 y3 z3 x(y2-z2) y(z2-x2) z(x2-y2) xyz, ↓ x(y2-z2) y(z2-x2)  0.0000                    0.43      Dy |m| 4.92 to 4.93
↑ x3 y3 z3 x(y2-z2) y(z2-x2) z(x2-y2) xyz, ↓ y(z2-x2) z(x2-y2)  0.0000                    0.43      Dy |m| 4.92 to 4.93
↑ z3 xz2 yz2 z(x2-y2) xyz x(x2-3y2) y(3x2-y2), ↓ xz2 yz2        0.0000                    0.42      Dy |m| 4.92 to 4.93
↑ x3 y3 z3 x(y2-z2) y(z2-x2) z(x2-y2) xyz, ↓ x3 z(x2-y2)        0.0012                    0.42      Dy |m| 4.92 to 4.93
↑ z3 xz2 yz2 z(x2-y2) xyz x(x2-3y2) y(3x2-y2), ↓ yz2 z(x2-y2)   0.0022                    0.46      Dy |m| 4.92 to 4.93
↑ x3 y3 z3 x(y2-z2) y(z2-x2) z(x2-y2) xyz, ↓ x3 x(y2-z2)        0.0034                    0.45      Dy |m| 4.92 to 4.93
↑ x3 y3 z3 x(y2-z2) y(z2-x2) z(x2-y2) xyz, ↓ y3 z(x2-y2)        0.0034                    0.46      Dy |m| 4.92 to 4.93
↑ x3 y3 z3 x(y2-z2) y(z2-x2) z(x2-y2) xyz, ↓ x(y2-z2) xyz       0.0041                    0.45      Dy |m| 4.92 to 4.93
↑ z3 xz2 yz2 z(x2-y2) xyz x(x2-3y2) y(3x2-y2), ↓ z3 yz2         0.0068                    0.48      Dy |m| 4.92 to 4.93
↑ z3 xz2 yz2 z(x2-y2) xyz x(x2-3y2) y(3x2-y2), ↓ xz2 xyz        0.2892                    0.46      Dy |m| 2.96 to 4.93

The routes to the ground state at that U, polymorph S2. Each is named for its start, which the run is free to leave. The fillings tried have the nominal charge's count of electrons, or one within an electron of it. Where none of them beat the state that the search began with, an element's lowest filling is that state's
route                          E (eV)         gap (eV)  moments (μB)
lowest of all                  -190110.3237   0.417     Dy +4.92,+4.92,+4.93,+4.93,+4.93,+4.93
each element's lowest filling  -190110.32361  0.416     Dy +4.92,+4.92,+4.93,+4.93,+4.93,+4.93
Our code's search              -190110.3237   0.418     Dy -4.92,-4.92,-4.93,-4.93,-4.93,-4.93
U-ramping                      not converged            none

Unlike fillings after relaxation of the cell and atoms in r²SCAN+U+D4, polymorph S2. The spin orders are calculated on filling 1
state      atoms  volume (Å³ an atom)  space group  E (eV)         gap (eV)  moments (μB)
filling 1  40     13.673               P2_1/m       -190111.74871  0.31      Dy -4.92,+4.92,+4.94,+4.94,+4.93,+2.96
filling 2  40     13.673               P2_1/m       -190111.69407  0.35      Dy -4.92,-4.92,+4.94,+4.94,-2.96,-4.93
filling 3  40     13.67                P2_1/m       -190108.7995   0.339     Dy +0.99,+4.92,+4.94,+4.94,+0.99,+4.93

The primitive cell to which the supercells and wavevectors below refer, and its spins, polymorph S2
a =   4.3083   0.0012   0.0247  (Å; length 4.308)
b =   0.0018   6.7494  -0.0004  (Å; length 6.749)
c =  -1.5734  -0.0016  18.7991  (Å; length 18.865)
element  fractional position   moment (μB)
Dy       0.1485 0.7496 0.7870  -4.92
Dy       0.8553 0.2504 0.2127  +4.92
Dy       0.5720 0.7498 0.9578  +4.94
Dy       0.4289 0.2499 0.0420  +4.94
Dy       0.2813 0.7502 0.1319  +4.93
Dy       0.7216 0.2492 0.8678  +2.96
An atom of Dy ended this relaxation with a far smaller moment than the search's lowest state has, so this is probably an excited state, and what is calculated from it is unreliable



Orders of polymorph S2 that are left out of that ranking and of the fit
supercell    spins         above parallel (meV a primitive cell)  why
100/010/001  ududud        799.649                                A shell's filling changed, in it or in its cell's parallel start.
100/010/001  uddudu        799.941                                A shell's filling changed, in it or in its cell's parallel start.
100/011/002  ududdududuud  -949.794                               The parallel start in this cell ended well above those in other cells.
100/011/002  udududdududu  -949.899                               The parallel start in this cell ended well above those in other cells.
100/011/002  uudddddduuuu  -949.602                               The parallel start in this cell ended well above those in other cells.
100/011/002  uudduudduudd  -949.817                               The parallel start in this cell ended well above those in other cells.
100/011/002  uuuudddddduu  -950.068                               The parallel start in this cell ended well above those in other cells.


Our DFT code, HSE06, polymorph S2, the lowest order, run in supercell 100/010/002
Crystal: 80 atoms, lattice volume = 1093.825 Å³
Magnetization: 60.0000 μB (484.0000 up, 424.0000 down)
Absolute magnetization: 60.2083 μB (∫|ρ↑−ρ↓|, with the PAW one-centre terms)
E sigma→0 (E₀):  -379807.818049 eV

Our DFT code, HSE06, polymorph S2, a rival (ududdududuud in 100/010/002), run in supercell 100/010/002
Crystal: 80 atoms, lattice volume = 1093.825 Å³
Magnetization: 0.0000 μB (454.0000 up, 454.0000 down)
Absolute magnetization: 60.2082 μB (∫|ρ↑−ρ↓|, with the PAW one-centre terms)
E sigma→0 (E₀):  -379807.818048 eV




The lowest order after its own relaxation in r²SCAN+U+D4, polymorph S2
state         atoms  volume (Å³ an atom)  space group  E (eV)         gap (eV)  moments (μB)
lowest order  40     13.671               P2_1/m       -190111.72978  0.35      Dy +4.92,+4.92,+4.94,+4.94,+4.93,+2.96
An atom of Dy ended this relaxation with a far smaller moment than the search's lowest state has, so this is probably an excited state, and what is calculated from it is unreliable



Our DFT code, the run with spin–orbit coupling, polymorph S2. Fully relativistic potentials give this energy a zero of its own.
  R²SCAN+U gives a shell that isn't half full too little orbital moment, in an f shell by several times, so its orbital and total
  moments here are unreliable
Magnetization: |M| = 29.7250 μB,  M = (+29.7250, -0.0017, +0.0094) μB
E sigma→0 (E₀):  -189787.637861 eV
--- Hubbard shell moments (per corrected site; Tr N in electrons; μ in μ_B) ---
  shell 0 (Dy): Tr N=9.0108  μ_S=(+4.8727, -0.0006, -0.0002)  μ_L=(+0.7944, -0.0101, -0.0054)  μ=(+5.6671, -0.0107, -0.0056)
  shell 1 (Dy): Tr N=9.0105  μ_S=(+4.8730, -0.0008, -0.0003)  μ_L=(+0.7939, -0.0131, -0.0075)  μ=(+5.6668, -0.0139, -0.0079)
  shell 2 (Dy): Tr N=9.0146  μ_S=(+4.8721, -0.0000, +0.0025)  μ_L=(+0.7658, -0.0003, +0.0455)  μ=(+5.6379, -0.0003, +0.0480)
  shell 3 (Dy): Tr N=9.0149  μ_S=(+4.8719, +0.0000, +0.0025)  μ_L=(+0.7661, +0.0001, +0.0454)  μ=(+5.6380, +0.0001, +0.0480)
  shell 4 (Dy): Tr N=9.0136  μ_S=(+4.8709, +0.0000, +0.0021)  μ_L=(+0.7713, +0.0002, +0.0434)  μ=(+5.6422, +0.0002, +0.0455)
  (the other shells' lines are left out)

Our DFT code, high-frequency dielectric response in HSE06, polymorph S2
The run left the spins that it started with, so it sets no share of exact exchange, and the final method is HSE06+D4.



Starting structure, polymorph S3, as r²SCAN+rVV10 relaxed it
atoms  volume (Å³ an atom)
40     13.402

Our DFT code, linear response in r²SCAN+U, polymorph S3, in a first state, with U in = Dy 4.0 eV, cell repeated 2×1×1
Crystal: 80 atoms, lattice volume = 1072.154 Å³
Dy (atom 26 and its equivalents): n₀ = 9.0177, χ₀ = -0.0173 eV⁻¹, χ = -0.0170 eV⁻¹, U = 1.181 eV
Dy (atom 27 and its equivalents): n₀ = 9.0077, χ₀ = -0.0146 eV⁻¹, χ = -0.0144 eV⁻¹, U = 0.914 eV
Dy (atom 28 and its equivalents): n₀ = 9.0217, χ₀ = -0.0164 eV⁻¹, χ = -0.0161 eV⁻¹, U = 1.144 eV
Dy (atom 29 and its equivalents): n₀ = 9.0087, χ₀ = -0.0128 eV⁻¹, χ = -0.0126 eV⁻¹, U = 1.237 eV
Dy (atom 30 and its equivalents): n₀ = 9.0087, χ₀ = -0.0133 eV⁻¹, χ = -0.0131 eV⁻¹, U = 1.151 eV
Dy (atom 31 and its equivalents): n₀ = 9.0084, χ₀ = -0.0132 eV⁻¹, χ = -0.0130 eV⁻¹, U = 1.200 eV

Our DFT code, linear response in r²SCAN+U, polymorph S3, in the lowest state of an earlier search, with U in = Dy 4.0 eV, cell repeated 2×1×1
Crystal: 80 atoms, lattice volume = 1072.154 Å³
Dy (atom 26 and its equivalents): n₀ = 9.0056, χ₀ = -0.0137 eV⁻¹, χ = -0.0135 eV⁻¹, U = 1.080 eV
Dy (atom 27 and its equivalents): n₀ = 9.0081, χ₀ = -0.0144 eV⁻¹, χ = -0.0142 eV⁻¹, U = 0.987 eV
Dy (atom 28 and its equivalents): n₀ = 9.0098, χ₀ = -0.0129 eV⁻¹, χ = -0.0127 eV⁻¹, U = 1.220 eV
Dy (atom 29 and its equivalents): n₀ = 9.0088, χ₀ = -0.0128 eV⁻¹, χ = -0.0126 eV⁻¹, U = 1.234 eV
Dy (atom 30 and its equivalents): n₀ = 9.0087, χ₀ = -0.0133 eV⁻¹, χ = -0.0131 eV⁻¹, U = 1.155 eV
Dy (atom 31 and its equivalents): n₀ = 9.0084, χ₀ = -0.0132 eV⁻¹, χ = -0.0130 eV⁻¹, U = 1.206 eV

Mean energy of the shell's filled levels (eV), polymorph S3, and the U at which r²SCAN+U meets HSE06: U in + (HSE06 − at U in) / (at U in + 1 − at U in)
element  measured from                      HSE06  at U in  at U in + 1  U (eV)
Dy       the mean of the filled F p levels  0.46   -0.244   -0.792       2.72

Our DFT code, linear response in r²SCAN+U, polymorph S3, in the lowest state of the search below, with U in = Dy 2.72 eV, cell repeated 2×1×1
Crystal: 80 atoms, lattice volume = 1072.154 Å³
The response gave no U.

Mean energy of the shell's filled levels (eV), polymorph S3, and the U at which r²SCAN+U meets HSE06: U in + (HSE06 − at U in) / (at U in + 1 − at U in)
element  measured from                      HSE06  at U in  at U in + 1  U (eV)
Dy       the mean of the filled F p levels  0.46   0.462    -0.09        2.73

U by element, polymorph S3. The U used comes from the state before the last search, as the mean over that element's sites, and the last column is how far it moves when recalculated in that search's lowest state
element  U used (eV)  from              change (eV)
Dy       2.72         matched to HSE06  0.01

Occupation-matrix control in r²SCAN+U, polymorph S3, Dy with 9 electrons: 37 of 37 starts converged (its two orbital bases give 37 distinct high-spin fillings), and the lowest 10 are listed. Heights are counted from the state that the search began with, which lies below them all.
  
start                                                                above lowest (eV an ion)  gap (eV)  moments (μB)
↑ x3 y3 z3 x(y2-z2) y(z2-x2) z(x2-y2) xyz, ↓ x3 x(y2-z2)             0.0009                    0.51      Dy |m| 4.91 to 4.94
↑ x3 y3 z3 x(y2-z2) y(z2-x2) z(x2-y2) xyz, ↓ x(y2-z2) y(z2-x2)       0.0009                    0.51      Dy |m| 4.91 to 4.94
↑ x3 y3 z3 x(y2-z2) y(z2-x2) z(x2-y2) xyz, ↓ y3 y(z2-x2)             0.0010                    0.52      Dy |m| 4.91 to 4.94
↑ x3 y3 z3 x(y2-z2) y(z2-x2) z(x2-y2) xyz, ↓ y(z2-x2) z(x2-y2)       0.0010                    0.52      Dy |m| 4.91 to 4.94
↑ x3 y3 z3 x(y2-z2) y(z2-x2) z(x2-y2) xyz, ↓ x3 y3                   0.0014                    0.52      Dy |m| 4.91 to 4.94
↑ x3 y3 z3 x(y2-z2) y(z2-x2) z(x2-y2) xyz, ↓ x3 y(z2-x2)             0.0015                    0.52      Dy |m| 4.91 to 4.94
↑ x3 y3 z3 x(y2-z2) y(z2-x2) z(x2-y2) xyz, ↓ x3 z3                   0.0020                    0.51      Dy |m| 4.91 to 4.94
↑ z3 xz2 yz2 z(x2-y2) xyz x(x2-3y2) y(3x2-y2), ↓ yz2 z(x2-y2)        0.0025                    0.51      Dy |m| 4.91 to 4.94
↑ z3 xz2 yz2 z(x2-y2) xyz x(x2-3y2) y(3x2-y2), ↓ z(x2-y2) y(3x2-y2)  0.0026                    0.51      Dy |m| 4.91 to 4.94
↑ x3 y3 z3 x(y2-z2) y(z2-x2) z(x2-y2) xyz, ↓ z3 y(z2-x2)             0.0039                    0.51      Dy |m| 4.92 to 4.94

The routes to the ground state at that U, polymorph S3. Each is named for its start, which the run is free to leave. The fillings tried have the nominal charge's count of electrons, or one within an electron of it. Where none of them beat the state that the search began with, an element's lowest filling is that state's
route                          E (eV)         gap (eV)  moments (μB)
lowest of all                  -190110.27108  0.524     Dy +4.92,+4.91,+4.93,+4.94,+4.93,+4.93
each element's lowest filling  -190110.23441  0.509     Dy +4.92,+4.91,+4.93,+4.94,+4.93,+4.93
Our code's search              -190106.7999   0.528     Dy +4.92,+4.91,+2.96,+4.94,+2.96,+4.93
U-ramping                      not converged            none

Unlike fillings after relaxation of the cell and atoms in r²SCAN+U+D4, polymorph S3. The spin orders are calculated on filling 1
state      atoms  volume (Å³ an atom)  space group  E (eV)         gap (eV)  moments (μB)
filling 1  40     13.682               Pm           -190111.67429  0.343     Dy +4.92,+4.92,+4.94,-4.94,-2.96,+4.93
filling 2  40     13.681               Pm           -190111.06738  0.344     Dy -0.99,+4.92,+4.94,+4.94,-4.94,+4.93
filling 3  40     13.675               Pm           -190106.36467  0.336     Dy +0.99,+4.92,+0.99,+4.94,+4.94,+0.99

The primitive cell to which the supercells and wavevectors below refer, and its spins, polymorph S3
a =   4.2992   0.0009  -0.0189  (Å; length 4.299)
b =   0.0002   6.7576   0.0018  (Å; length 6.758)
c =  -1.3172   0.0008  18.8439  (Å; length 18.890)
element  fractional position   moment (μB)
Dy       0.1832 0.9424 0.2150  +4.92
Dy       0.2739 0.4425 0.7899  +4.92
Dy       0.5103 0.9427 0.0449  +4.94
Dy       0.9762 0.4424 0.9614  -4.94
Dy       0.1239 0.9424 0.8711  -2.96
Dy       0.6926 0.4424 0.1358  +4.93
An atom of Dy ended this relaxation with a far smaller moment than the search's lowest state has, so this is probably an excited state, and what is calculated from it is unreliable









The lowest order after its own relaxation in r²SCAN+U+D4, polymorph S3
state         atoms  volume (Å³ an atom)  space group  E (eV)         gap (eV)  moments (μB)
lowest order  40     13.683               Pm           -190113.40941  0.346     Dy +4.92,+4.92,+4.94,+4.94,+4.94,+4.93



Our DFT code, the run with spin–orbit coupling, polymorph S3. Fully relativistic potentials give this energy a zero of its own.
  R²SCAN+U gives a shell that isn't half full too little orbital moment, in an f shell by several times, so its orbital and total
  moments here are unreliable
Magnetization: |M| = 29.7239 μB,  M = (+29.7239, +0.0031, -0.0036) μB
E sigma→0 (E₀):  -189787.510869 eV
--- Hubbard shell moments (per corrected site; Tr N in electrons; μ in μ_B) ---
  shell 0 (Dy): Tr N=9.0093  μ_S=(+4.8733, +0.0039, -0.0031)  μ_L=(+0.7107, +0.0704, -0.0492)  μ=(+5.5840, +0.0743, -0.0523)
  shell 1 (Dy): Tr N=9.0100  μ_S=(+4.8737, +0.0000, +0.0020)  μ_L=(+0.7709, +0.0007, +0.0390)  μ=(+5.6447, +0.0007, +0.0410)
  shell 2 (Dy): Tr N=9.0146  μ_S=(+4.8722, -0.0000, -0.0023)  μ_L=(+0.7697, +0.0001, -0.0428)  μ=(+5.6419, +0.0001, -0.0451)
  shell 3 (Dy): Tr N=9.0136  μ_S=(+4.8727, +0.0000, +0.0026)  μ_L=(+0.7662, -0.0001, +0.0462)  μ=(+5.6389, -0.0001, +0.0487)
  shell 4 (Dy): Tr N=9.0094  μ_S=(+4.8762, -0.0009, -0.0005)  μ_L=(+0.7985, -0.0146, +0.0000)  μ=(+5.6747, -0.0154, -0.0004)
  (the other shells' lines are left out)

Our DFT code, high-frequency dielectric response in HSE06, polymorph S3
The run left the spins that it started with, so it sets no share of exact exchange, and the final method is HSE06+D4.


